# Carrier masses: TlPd2Cl5, polymorph S7

The nominal charges in TlPd2Cl5 are Tl +1, Pd +2 and Cl -1.

Band edges (VASP, r²SCAN without spin–orbit coupling; interpolated by BoltzTraP2)
| State | Share that it stands for at 300 K | k-points | Valence top (eV) | Conduction bottom (eV) | Gap (eV) | Fit's miss at held-out points (meV) |
| --- | --- | --- | --- | --- | --- | --- |
| S7 | 1.00 | 71 | 1.747 | 2.966 | 1.220 | 3.3 |

Effective masses at 300 K and a net doping of 10¹⁷ per cm³, in mₑ (BoltzTraP2; the conductivity mass is the harmonic mean of three perpendicular axes; k and [u v w], a lattice direction within 8°, refer to the cell that was run, which may be oblique and unlike the conventional one, and directions in round brackets are Cartesian in its frame; ± is the largest change with a tenth of the k-points left out)
| State | Carriers | Edge's character in the run that relaxed the cell | Edge at k | Valleys there, with spin | Band's width (eV) | Conductivity mass | Lightest | Heaviest | Density-of-states mass |
| --- | --- | --- | --- | --- | --- | --- | --- | --- | --- |
| S7 | holes | Pd d 61%, Cl p 27%, Tl s 11% | (0, 0, 0) | 2 | 0.19 | 3.64 ± 0.15 | 2.6 along [−2 −1 0] | 4.7 along [−1 1 0] | 2.7 |
| S7 | electrons | Pd d 70%, Cl p 26% | (0.191, 0.271, 0) | 4 | 0.12 | 9.3 ± 0.8 | 7.0 along [−2 1 0] | 14 along (0.56, 0.00, 0.83) | 10 |

The undoped crystal, with the gap for atoms at rest widened by 1.42 eV, as the dielectric-dependent hybrid of r²SCAN widens it
| State | T (K) | Gap (eV) | N_c (per cm³) | N_v (per cm³) | Carriers of each kind (per cm³) |
| --- | --- | --- | --- | --- | --- |
| S7 | 300 | 2.64 | 8.1×10²⁰ | 1.1×10²⁰ | 0.020 |
| S7 | 600 | 2.64 | 1.8×10²¹ | 6.0×10²⁰ | 8.5×10⁹ |
| S7 | 900 | 2.64 | 2.6×10²¹ | 1.4×10²¹ | 7.7×10¹³ |

No mobility from the Boltzmann equation
For holes: The holes' conductivity mass is over 3 electron masses, so they would go only about an atomic spacing between collisions, and band transport doesn't describe them.
For electrons: The electrons' conductivity mass is over 3 electron masses, so they would go only about an atomic spacing between collisions, and band transport doesn't describe them.

Wall time and hardware
VASP, r²SCAN, the density and the bands at 71 k-points, with their fit; 32 atoms; 3571 s on 16 CPUs (AMD EPYC)
BoltzTraP2, four fits of the bands with their transport sums; 32 atoms; 16 s on 4 CPUs (AMD EPYC)
BoltzTraP2, one fit with the sums for the Hall factor; 32 atoms; 14 s on 16 CPUs (AMD EPYC)
